# Phonons of ScBr3 in DFT: LiScAlPbBr9

Calculated with VASP (r²SCAN+rVV10) and phonopy.

## The displacements

| Run | Atom | Displacement (Å) | Energy above the undisplaced cell (meV) | Restoring force over displacement (eV/Å²) | Electronic steps |
| --- | --- | --- | --- | --- | --- |
| 1 | Sc 1 | −0.0056 −0.0161 0.0105 | 2.04 | 8.502 | 10 |
| 2 | Br 15 | −0.0056 −0.0161 0.0105 | 0.24 | 1.586 | 10 |
| 3 | Br 15 | −0.0112 0.0129 0.0105 | 1.07 | 6.082 | 10 |
| 4 | Br 15 | −0.0167 −0.0032 −0.0105 | 1.30 | 5.741 | 10 |
| 5 | Sc 1 | 0.0056 0.0161 −0.0105 | 1.53 | 8.473 | 9 |
| 6 | Br 15 | 0.0056 0.0161 −0.0105 | 0.57 | 1.603 | 10 |
| 7 | Br 15 | 0.0112 −0.0129 −0.0105 | 1.45 | 5.659 | 10 |
| 8 | Br 15 | 0.0167 0.0032 0.0105 | 1.26 | 6.156 | 10 |

## The run that the report quotes

```
DAV:   4    -0.848294239319E+03    0.86787E-02   -0.81627E-02   992   0.174E+00    0.396E-01
DAV:   5    -0.848296997543E+03   -0.27582E-02   -0.13855E-02   896   0.375E-01    0.703E-02
DAV:   6    -0.848297070910E+03   -0.73367E-04   -0.18741E-03  1016   0.211E-01    0.560E-02
DAV:   7    -0.848297018340E+03    0.52570E-04   -0.43416E-04   992   0.119E-01    0.159E-02
DAV:   8    -0.848297032013E+03   -0.13672E-04   -0.11374E-04  1000   0.372E-02    0.779E-03
DAV:   9    -0.848297034302E+03   -0.22893E-05   -0.12820E-05   624   0.181E-02    0.328E-03
DAV:  10    -0.848297035655E+03   -0.13530E-05   -0.36862E-06   464   0.132E-02
   1 F= -.84829704E+03 E0= -.84829704E+03  d E =-.121909E-26
```

```
  FREE ENERGIE OF THE ION-ELECTRON SYSTEM (eV)
  ---------------------------------------------------
  free  energy   TOTEN  =      -848.29703565 eV

  energy  without entropy=     -848.29703565  energy(sigma->0) =     -848.29703565
 POSITION                                       TOTAL-FORCE (eV/Angst)
 -----------------------------------------------------------------------------------
     -6.66442     -3.86058      0.00645         0.048358      0.140404     -0.107486
    -13.31770     -3.84449     -0.00403        -0.000125      0.000823     -0.026461
     -9.98827     -1.92224      6.25451         0.004193     -0.002287     -0.024857
    -16.64712     -1.92224      6.25451        -0.004326     -0.006920     -0.022424
     -6.65885     -7.68897      6.25451        -0.000268     -0.007256     -0.022254
     -9.98827      1.92224     -0.00403         0.000349     -0.001280     -0.025211
     -6.65885      3.84449      6.25451        -0.003880      0.002703     -0.025842
     -3.32942     -1.92224      0.00403        -0.031199      0.000908      0.001591
     -9.98827     -1.92224      0.00403         0.007851      0.000822      0.022944
     -6.65885      0.00000      6.26257         0.001308      0.001638      0.023812
    -13.31770      0.00000      6.26257         0.011837     -0.034288      0.006798
    -13.31770     -7.68897      0.00403        -0.000589     -0.000207      0.024521
     -9.98827     -5.76673      6.26257        -0.001246     -0.003021      0.026298
    -13.31770      3.84449      0.00403        -0.000590     -0.001201      0.025849
     -8.82470     -3.74479     -1.52176        -0.002199     -0.003655      0.019679
     -5.49527     -1.82254      4.73678        -0.006269      0.000152      0.013670
    -12.15412     -1.82254      4.73678        -0.008932      0.003301      0.015544
    -18.81297     -1.82254      4.73678        -0.004951      0.000828      0.013484
     -8.82470     -7.58928      4.73678        -0.006921      0.001350      0.012136
    -12.15412      2.02194     -1.52176        -0.006562     -0.000398      0.012986
     -8.82470      3.94419      4.73678        -0.002537     -0.002572      0.013840
    -12.14843     -2.01866     -1.52176         0.002156      0.004410      0.012659
     -8.81900     -0.09641      4.73678         0.001250      0.004426      0.013933
    -15.47785     -0.09641      4.73678         0.006829      0.008489      0.014333
     -5.48958     -5.86314      4.73678         0.003329      0.007555      0.011462
    -12.14843     -5.86314      4.73678         0.003913      0.006099      0.012736
     -5.48958      5.67032      4.73678         0.003729      0.004895      0.013184
     -5.48958     -2.01866     -1.52176        -0.008431     -0.038435      0.060608
     -4.32601      0.00329      1.52176        -0.002440      0.009553     -0.011540
    -10.98486      0.00329      1.52176        -0.004215      0.005193     -0.012858
     -7.65543      1.92554      7.78030        -0.003782      0.003798     -0.012632
     -7.65543     -5.76344      1.52176        -0.036277     -0.033458      0.038014
    -14.31428     -5.76344      1.52176        -0.002623      0.004814     -0.012849
    -10.98486     -3.84119      7.78030        -0.002526      0.006800     -0.013002
    -14.31428      5.77002      1.52176        -0.001073      0.006887     -0.015466
    -14.48696      2.01866      1.52176        -0.002266     -0.006008     -0.012490
     -4.49869     -3.74808      1.52176        -0.003479     -0.015663     -0.001046
    -11.15754     -3.74808      1.52176        -0.003545     -0.006566     -0.011309
     -7.82812     -1.82583      7.78030        -0.004759     -0.005369     -0.012391
    -14.48696     -1.82583      7.78030         0.000235      0.000097     -0.014396
    -14.48696     -9.51481      1.52176        -0.002282     -0.003356     -0.013933
     -7.82812      2.01866      1.52176        -0.002653     -0.004471     -0.013692
     -1.16357     -2.02194      1.52176         0.009526     -0.001837     -0.011846
     -7.82242     -2.02194      1.52176         0.005989     -0.009039     -0.016301
    -14.48127     -2.02194      1.52176         0.006209     -0.000123     -0.012646
    -11.15185     -0.09970      7.78030         0.001653      0.002630     -0.011856
    -11.15185     -7.78867      1.52176         0.007918      0.000663     -0.012389
     -7.82242     -5.86643      7.78030         0.005685      0.001379     -0.013500
    -11.15185      3.74479      1.52176         0.005807     -0.000729     -0.013001
    -12.32111      1.91895      4.73678         0.002242     -0.017914      0.014340
    -12.32111     -5.77002     -1.52176         0.003642     -0.005547      0.013558
     -8.99169     -3.84778      4.73678         0.003096     -0.003334      0.012803
    -15.65053     -3.84778      4.73678         0.004043     -0.003743      0.012516
     -5.66226     -9.61451      4.73678         0.005078     -0.000495      0.013730
     -8.99169     -0.00329     -1.52176         0.001947     -0.004937      0.013511
     -5.66226      1.91895      4.73678         0.002772     -0.006507      0.013141
 -----------------------------------------------------------------------------------
    total drift:                                0.000024      0.000942      0.000231
```

## Frequencies at the wave vectors that the supercell holds, in THz

(−0.143, −0.286, −0.143): 1.12 1.21 1.63 1.74 1.88 2.10 2.14 2.29 2.61 2.86 3.30 3.54 3.83 4.06 4.20 4.43 5.04 5.14 5.55 6.52 7.31 8.15 8.44 8.88
